# HSE06 under pressure for S1: Sc3Si2As3F32

Its self-consistent runs, the preliminary ones and those for corrections included. Energies and band edges depend on the cutoff and k-points, and different programs and functionals share no zero. A gap that is reported also takes in k-points off these meshes
| Program | Functional | Cutoff (eV) | Cell | Å³/atom | k-points | Energy (eV) | Band edges on its mesh (eV) | Pressure (GPa) | Largest force (eV/Å) |
| --- | --- | --- | --- | --- | --- | --- | --- | --- | --- |
| Our DFT code | r2scan+rvv10 | 500 | Sc3Si2As3F32 | 14.062 | 38 | −48219.20707 | −0.9077 5.3710 | 0.054 | 0.0013 |
| Our DFT code | r2scan+rvv10 | 500 | Sc3Si2As3F32 | 14.203 | 38 | −48219.19923 | −1.0184 5.2683 | −0.255 | 0.0017 |
| Our DFT code | r2scan+rvv10 | 500 | Sc3Si2As3F32 | 14.203 | 38 | −48219.19906 | −1.0195 5.2716 | −0.242 | 0.0016 |
| Our DFT code | r2scan+rvv10 | 500 | Sc3Si2As3F32 | 14.203 | 38 | −48219.20482 | −1.0058 5.2643 | −0.087 | 0.0014 |
| Our DFT code | r2scan+rvv10 | 500 | Sc3Si2As3F32 | 14.062 | 38 | −48219.20396 | −0.9088 5.3709 | 0.079 | 0.0015 |
| Our DFT code | r2scan+rvv10 | 500 | Sc3Si2As3F32 | 14.062 | 38 | −48219.20342 | −0.9094 5.3718 | 0.049 | 0.0011 |
| Our DFT code | r2scan+rvv10 | 500 | Sc3Si2As3F32 | 14.062 | 38 | −48219.20323 | −0.9145 5.3589 | 0.031 | 0.0005 |
| Our DFT code | r2scan+rvv10 | 500 | Sc3Si2As3F32 | 13.783 | 38 | −48219.18931 | −0.7045 5.5815 | 0.464 | 0.0010 |
| Our DFT code | r2scan+rvv10 | 500 | Sc3Si2As3F32 | 14.346 | 38 | −48219.19783 | −1.1095 5.1676 | −0.283 | 0.0020 |
| Our DFT code | r2scan+rvv10 | 500 | Sc3Si2As3F32 | 13.783 | 38 | −48219.18937 | −0.7029 5.5819 | 0.478 | 0.0008 |
| Our DFT code | r2scan+rvv10 | 500 | Sc3Si2As3F32 | 14.346 | 38 | −48219.19787 | −1.1107 5.1668 | −0.299 | 0.0010 |
| Our DFT code | hse06 | 500 | Sc3Si2As3F32 | 14.062 | 7 | −48141.23401 | −2.0625 5.8148 |  |  |
| Our DFT code | r2scan+rvv10 | 500 | Sc3Si2As3F32 | 13.783 | 10 | −48219.18928 | −0.7028 5.5819 |  |  |
| Our DFT code | r2scan+rvv10 | 500 | Sc3Si2As3F32 | 14.062 | 10 | −48219.20706 | −0.9077 5.3710 |  |  |
| Our DFT code | r2scan+rvv10 | 500 | Sc3Si2As3F32 | 14.346 | 10 | −48219.19791 | −1.1107 5.1668 |  |  |
| Our DFT code | hse06 | 500 | Sc3Si2As3F32 | 13.783 | 7 | −48141.11201 | −1.8545 6.0979 |  |  |
| Our DFT code | hse06 | 500 | Sc3Si2As3F32 | 14.062 | 7 | −48141.25750 | −2.0626 5.8842 |  |  |
| Our DFT code | hse06 | 500 | Sc3Si2As3F32 | 14.346 | 7 | −48141.37166 | −2.2694 5.6774 |  |  |
